# Local structure and the atoms' vibrations: Cs6SrCaEuHg2PbCl18, polymorph F4

The nominal charges in Cs6SrCaEuHg2PbCl18 are Cs +1, Sr +2, Ca +2, Eu +2, Hg +2, Pb +2 and Cl -1.

Local structure and the atoms' vibrations of polymorph F4: near contacts, from the learned potential's harmonic phonons
Polymorph F4 is an ensemble of orderings, and the values are those of ordering F4-1 (C2, 60 atoms) alone. It stands for 57% of the weight at 300 K, which is its own and that of any other orderings that weren't calculated and are assigned to it. It is periodic, so disorder among the sites isn't included.
| Pair | Contacts in the primitive cell | Mean length (Å) | Static variance (Å²) | Thermal σ² at 20 K (Å²) | At 300 K | Range of lengths (Å) | Range of σ² at 300 K |
| --- | --- | --- | --- | --- | --- | --- | --- |
| Ca–Cl | 12 | 2.686 | 0.0002 | 0.0036 | 0.0078 | 2.668 to 2.716 | 0.0069 to 0.0097 |
| Sr–Cl | 12 | 2.831 | 0.0005 | 0.0033 | 0.0082 | 2.809 to 2.861 | 0.0072 to 0.0096 |
| Cs–Cl from 3.50 Å | 120 | 3.699 | 0.0129 | 0.0102 | 0.0770 | 3.500 to 3.885 | 0.0378 to 0.1619 |
| Cs–Cl from 4.54 Å | 24 | 4.624 | 0.0022 | 0.0118 | 0.0998 | 4.543 to 4.715 | 0.0901 to 0.1147 |
| Eu–Cl | 12 | 2.820 | 0.0000 | 0.0029 | 0.0076 | 2.812 to 2.829 | 0.0073 to 0.0083 |
| Hg–Cl | 24 | 2.664 | 0.0222 | 0.0038 | 0.0171 | 2.379 to 2.934 | 0.0043 to 0.0318 |
| Pb–Cl from 2.69 Å | 10 | 2.792 | 0.0027 | 0.0034 | 0.0110 | 2.689 to 2.830 | 0.0081 to 0.0129 |
| Pb–Cl from 3.12 Å | 2 | 3.115 | 0.0000 | 0.0037 | 0.0174 | 3.115 to 3.115 | 0.0174 to 0.0174 |

The atoms' vibrations in ordering F4-1, where β is the reduced partition function ratio for a nominal isotope one unit heavier than the element's mean mass
| Element | Kinetic energy at 300 K (meV) | Mean force constant (N/m) | 1000 ln β per mass unit at 300 K | At 600 K |
| --- | --- | --- | --- | --- |
| Cl | 40.36 | 45 | 1.68 | 0.43 |
| Ca | 42.24 | 113 | 3.26 | 0.83 |
| Sr | 40.29 | 106 | 0.66 | 0.17 |
| Cs | 38.96 | 19 | 0.05 | 0.01 |
| Eu | 39.67 | 108 | 0.23 | 0.06 |
| Hg | 39.38 | 98 | 0.12 | 0.03 |
| Pb | 39.30 | 86 | 0.10 | 0.02 |

Limits and warnings
Ordering F4-49 gives no value. In the learned potential 0.36% of its harmonic modes are imaginary beyond 0.3i THz, down to 0.57i THz, in a supercell of 1260 atoms. Most of those modes are interpolated between the supercell's own wave vectors. At q = (−1/5, 2/5, 2/5) in the conventional cell's reciprocal axes, interpolation gives 0.57i THz, and a supercell that holds that wave vector gives 0.56i THz. So the structure may distort when cold. Values that start from harmonic phonons are given only where that share is at most 0.3%. Thermal motion may still hold the structure, which only dynamics can show.
The motion is harmonic, so the peaks are symmetric. These values have no error bar of their own.
The potential has no spins, so magnetic order, its heat capacity and its coupling to the lattice are left out.
In ordering F4-1 56% of the rms force at 300 K isn't harmonic, so its values at that temperature and above are rough.
No separate long-range electric term is added to the phonons, so the splitting of longitudinal from transverse optical modes is missing at Γ and rough near it.
Neutrons are strongly absorbed by natural Eu and Hg, and that absorption is left out.

Wall time and hardware
The phonons, the pair distributions and the neutron spectra together, in the learned potential, for ordering F4-1 (60 atoms in the cell): 66 s on one H100 and 20 CPU cores, both shared with up to five other calculations.
